# Searches of neighbouring compositions: Na3LiGa2Cu3Ag3I12

DFT here is VASP in r²SCAN+rVV10. “The potential” is a learned interatomic potential.

NaGaI3, as DFT relaxed it:
P1; a 7.773, b 7.786, c 20.962, α 94.3, β 94.2, γ 113.3
Na 0.491 0.371 0.164
Na 0.853 0.007 0.161
Na 0.278 0.158 0.497
Na 0.642 0.796 0.494
Na 0.353 0.908 0.829
Na 0.719 0.545 0.830
Ga 0.310 0.828 0.182
Ga 0.032 0.548 0.146
Ga 0.089 0.604 0.479
Ga 0.834 0.350 0.515
Ga 0.163 0.356 0.812
Ga 0.908 0.100 0.848
I 0.864 0.380 0.242
I 0.563 0.756 0.252
I 0.783 0.623 0.075
I 0.471 0.989 0.084
I 0.235 0.079 0.252
I 0.113 0.305 0.075
I 0.951 0.143 0.585
I 0.632 0.475 0.585
I 0.607 0.126 0.417
I 0.288 0.479 0.408
I 0.320 0.835 0.575
I 0.966 0.804 0.408
I 0.032 0.900 0.918
I 0.702 0.218 0.918
I 0.680 0.870 0.751
I 0.365 0.232 0.742
I 0.392 0.583 0.909
I 0.043 0.559 0.742
Na has 6 I at 3.16–3.25 Å; Ga has 3 I at 2.61–2.63 Å.

The relaxation of NaGaI3 on the coarser k-mesh, printed by the script:
step   energy/eV  volume/Å³  force/(eV/Å)  pressure/GPa  cycles
   1  -551.41352   1133.334        0.0924         0.279      18
   2  -551.41735    1156.15        0.0923         0.056      11
   3  -551.43988   1148.272        0.0157         0.054      10
   4  -551.43914   1154.668        0.0155        -0.052      12

VASP's OSZICAR for NaGaI3, on the final 4×3×1 k-mesh:
       N       E                     dE             d eps       ncg     rms          rms(c)
DAV:   1    -0.551465113540E+03   -0.55147E+03   -0.70077E+00  2408   0.105E+01    0.758E+00
DAV:   2    -0.551435776459E+03    0.29337E-01   -0.62992E-01  3248   0.444E+00    0.575E+00
DAV:   3    -0.551446531485E+03   -0.10755E-01   -0.19834E-01  3568   0.251E+00    0.375E+00
DAV:   4    -0.551445288353E+03    0.12431E-02   -0.31232E-02  3456   0.151E+00    0.273E+00
DAV:   5    -0.551441093947E+03    0.41944E-02   -0.13321E-02  3808   0.953E-01    0.422E-01
DAV:   6    -0.551441799045E+03   -0.70510E-03   -0.24517E-03  3496   0.565E-01    0.409E-01
DAV:   7    -0.551441090999E+03    0.70805E-03   -0.57854E-04  3304   0.154E-01    0.273E-01
DAV:   8    -0.551441749983E+03   -0.65898E-03   -0.20691E-04  3232   0.960E-02    0.314E-01
DAV:   9    -0.551441450255E+03    0.29973E-03   -0.39590E-05  2200   0.372E-02    0.359E-02
DAV:  10    -0.551441576876E+03   -0.12662E-03   -0.20163E-05  2128   0.494E-02    0.101E-01
DAV:  11    -0.551441480973E+03    0.95902E-04   -0.73160E-06  1912   0.156E-02    0.702E-03
DAV:  12    -0.551441516010E+03   -0.35037E-04   -0.22270E-06  1904   0.156E-02    0.352E-02
DAV:  13    -0.551441477658E+03    0.38352E-04   -0.11894E-06  1848   0.753E-03    0.213E-03
DAV:  14    -0.551441481511E+03   -0.38532E-05   -0.85711E-07  1736   0.588E-03
   1 F= -.55144148E+03 E0= -.55144148E+03  d E =-.220282E-18

GaI, as DFT relaxed it:
Cmcm; a 4.136, b 14.700, c 4.574, α 90.0, β 90.0, γ 90.0
Ga 4c 0.500 0.971 0.250
I 4c 0.000 0.847 0.250
Ga has 2 I at 2.76 Å.

The relaxation of GaI on the coarser k-mesh, printed by the script:
step  energy/eV  volume/Å³  force/(eV/Å)  pressure/GPa  cycles
   1   -72.1361    136.154        0.0617         0.288      16
   2  -72.14024    138.892        0.0727        -0.007      11
   3  -72.14518    139.504        0.0053         0.008      10
   4  -72.14542     139.06        0.0033         0.014      12

VASP's OSZICAR for GaI, on the final 6×5×3 k-mesh:
       N       E                     dE             d eps       ncg     rms          rms(c)
DAV:   1    -0.722330186681E+02   -0.72233E+02   -0.15980E+00  2744   0.110E+01    0.422E+00
DAV:   2    -0.721860432722E+02    0.46975E-01   -0.21855E-01  2736   0.512E+00    0.300E+00
DAV:   3    -0.721858091873E+02    0.23408E-03   -0.47183E-02  3428   0.135E+00    0.240E+00
DAV:   4    -0.721875088677E+02   -0.16997E-02   -0.18642E-02  3536   0.521E-01    0.102E+00
DAV:   5    -0.721861880364E+02    0.13208E-02   -0.33397E-03  2240   0.430E-01    0.546E-01
DAV:   6    -0.721858235364E+02    0.36450E-03   -0.67469E-04  2640   0.124E-01    0.699E-01
DAV:   7    -0.721863128906E+02   -0.48935E-03   -0.94013E-05  2448   0.974E-02    0.539E-01
DAV:   8    -0.721861534635E+02    0.15943E-03   -0.14435E-05  2112   0.183E-02    0.216E-01
DAV:   9    -0.721860994698E+02    0.53994E-04   -0.81035E-07  1940   0.101E-02    0.918E-02
DAV:  10    -0.721860698536E+02    0.29616E-04   -0.49642E-07  1820   0.593E-03    0.174E-02
DAV:  11    -0.721860690093E+02    0.84438E-06   -0.10989E-07  1820   0.330E-03
   1 F= -.72186069E+02 E0= -.72186069E+02  d E =-.184088E-11

GaAgI3, as DFT relaxed it:
P1; a 7.245, b 7.252, c 8.433, α 103.2, β 91.9, γ 119.6
Ga 0.541 0.498 0.360
Ga 0.502 0.549 0.648
Ag 0.943 0.163 0.362
Ag 0.103 0.818 0.650
I 0.922 0.537 0.319
I 0.240 0.129 0.159
I 0.533 0.793 0.237
I 0.512 0.917 0.779
I 0.802 0.570 0.840
I 0.123 0.234 0.691
Ga has 3 I at 2.59–2.67 Å; Ag has 4 I at 2.79–2.90 Å.

The relaxation of GaAgI3 on the coarser k-mesh, printed by the script:
step   energy/eV  volume/Å³  force/(eV/Å)  pressure/GPa  cycles
   1  -209.81807    361.091        0.0822         0.498      18
   2  -209.82579    368.357        0.0839          0.22      13
   3  -209.82978     369.39        0.0071         0.004      12

VASP's OSZICAR for GaAgI3, on the final 4×4×3 k-mesh:
       N       E                     dE             d eps       ncg     rms          rms(c)
DAV:   1    -0.209924455982E+03   -0.20992E+03   -0.40655E+00  5060   0.190E+01    0.377E+00
DAV:   2    -0.209819562970E+03    0.10489E+00   -0.58500E-01  5808   0.129E+01    0.313E+00
DAV:   3    -0.209833666314E+03   -0.14103E-01   -0.25759E-01  6380   0.388E+00    0.282E+00
DAV:   4    -0.209832185532E+03    0.14808E-02   -0.33983E-02  6352   0.241E+00    0.250E+00
DAV:   5    -0.209838720438E+03   -0.65349E-02   -0.29880E-02  5872   0.285E+00    0.924E-01
DAV:   6    -0.209832329889E+03    0.63905E-02   -0.13911E-02  5208   0.261E+00    0.252E-01
DAV:   7    -0.209832692562E+03   -0.36267E-03   -0.12488E-02  6176   0.990E-01    0.387E-01
DAV:   8    -0.209833385814E+03   -0.69325E-03   -0.18505E-03  5724   0.270E-01    0.966E-01
DAV:   9    -0.209832997839E+03    0.38798E-03   -0.56973E-04  5624   0.478E-01    0.840E-01
DAV:  10    -0.209832686132E+03    0.31171E-03   -0.45467E-04  5844   0.129E-01    0.407E-01
DAV:  11    -0.209832572214E+03    0.11392E-03   -0.25090E-05  4800   0.318E-02    0.225E-01
DAV:  12    -0.209832579570E+03   -0.73558E-05   -0.44029E-06  3160   0.165E-02    0.227E-01
DAV:  13    -0.209832524931E+03    0.54639E-04   -0.10931E-05  4068   0.316E-02    0.128E-01
DAV:  14    -0.209832494252E+03    0.30679E-04   -0.77682E-06  3216   0.322E-02    0.746E-02
DAV:  15    -0.209832487203E+03    0.70487E-05   -0.30019E-06  2872   0.193E-02    0.607E-02
DAV:  16    -0.209832467997E+03    0.19206E-04   -0.35844E-06  2816   0.162E-02    0.276E-02
DAV:  17    -0.209832465235E+03    0.27628E-05   -0.15578E-06  2696   0.146E-02
   1 F= -.20983247E+03 E0= -.20983247E+03  d E =-.165338E-78

Na3LiCu3Ag3I10, as DFT relaxed it:
P1; a 7.571, b 8.700, c 19.540, α 93.5, β 90.9, γ 106.5
Na 0.518 0.682 0.690
Na 0.554 0.970 0.930
Na 0.067 0.829 0.799
Na 0.515 0.176 0.692
Na 0.556 0.469 0.929
Na 0.069 0.334 0.798
Li 0.953 0.519 0.608
Li 0.969 0.037 0.616
Cu 0.388 0.710 0.311
Cu 0.932 0.845 0.223
Cu 0.852 0.612 0.408
Cu 0.479 0.470 0.130
Cu 0.394 0.222 0.309
Cu 0.936 0.356 0.223
Ag 0.478 0.968 0.129
Ag 0.009 0.592 0.028
Ag 0.375 0.960 0.502
Ag 0.016 0.101 0.027
Ag 0.373 0.471 0.504
Ag 0.846 0.106 0.412
I 0.834 0.566 0.155
I 0.393 0.672 0.051
I 0.743 0.811 0.334
I 0.285 0.931 0.250
I 0.733 0.664 0.530
I 0.211 0.669 0.425
I 0.797 0.504 0.735
I 0.225 0.852 0.634
I 0.893 0.806 0.945
I 0.357 0.660 0.836
I 0.860 0.073 0.158
I 0.400 0.204 0.050
I 0.748 0.337 0.335
I 0.294 0.435 0.241
I 0.725 0.169 0.544
I 0.236 0.177 0.427
I 0.799 0.003 0.739
I 0.232 0.357 0.635
I 0.888 0.303 0.941
I 0.353 0.157 0.836
Na has 6 I at 3.07–3.58 Å; Li has 4 or 5 I at 2.74–3.21 Å; Cu has 4 I at 2.59–2.63 Å; Ag has 4 I at 2.79–2.92 Å.

The relaxation of Na3LiCu3Ag3I10 on the coarser k-mesh, printed by the script:
step   energy/eV  volume/Å³  force/(eV/Å)  pressure/GPa  cycles
   1  -717.60542   1234.067         0.171        -0.005      15
   2  -717.57894   1209.536        0.1736         0.464      15
   3  -717.63807    1230.94        0.0269         0.013      16

VASP's OSZICAR for Na3LiCu3Ag3I10, on the final 3×3×2 k-mesh:
       N       E                     dE             d eps       ncg     rms          rms(c)
DAV:   1    -0.718168470177E+03   -0.71817E+03   -0.13624E+01  7440   0.206E+01    0.735E+00
DAV:   2    -0.717725994387E+03    0.44248E+00   -0.48182E+00  6592   0.208E+01    0.600E+00
DAV:   3    -0.717739470498E+03   -0.13476E-01   -0.13546E+00  7544   0.714E+00    0.380E+00
DAV:   4    -0.717729424740E+03    0.10046E-01   -0.19596E-01  7656   0.324E+00    0.161E+00
DAV:   5    -0.717727456679E+03    0.19681E-02   -0.66584E-02  6304   0.231E+00    0.589E-01
DAV:   6    -0.717728137646E+03   -0.68097E-03   -0.25608E-02  7064   0.119E+00    0.397E-01
DAV:   7    -0.717728500242E+03   -0.36260E-03   -0.82966E-03  7720   0.390E-01    0.295E-01
DAV:   8    -0.717728396968E+03    0.10327E-03   -0.75772E-04  7640   0.159E-01    0.176E-01
DAV:   9    -0.717728151386E+03    0.24558E-03   -0.40343E-04  6408   0.160E-01    0.838E-02
DAV:  10    -0.717728174424E+03   -0.23039E-04   -0.11369E-04  5288   0.111E-01    0.589E-02
DAV:  11    -0.717728187178E+03   -0.12754E-04   -0.66505E-05  4616   0.357E-02    0.473E-02
DAV:  12    -0.717728185567E+03    0.16117E-05   -0.10687E-05  2920   0.236E-02
   1 F= -.71772819E+03 E0= -.71772819E+03  d E =-.128357E-19

LiGaI3, as DFT relaxed it:
P21/m; a 7.140, b 11.313, c 8.387, α 90.0, β 91.7, γ 90.0
Li 2c 0.000 0.500 0.500
Li 2b 0.500 0.500 0.000
Ga 2e 0.028 0.250 0.031
Ga 2e 0.868 0.750 0.242
I 2e 0.334 0.750 0.934
I 4f 0.659 0.570 0.320
I 4f 0.172 0.068 0.187
I 2e 0.143 0.750 0.454
Li has 6 I at 2.93–3.11 Å; Ga has 3 I at 2.61–2.63 Å.

The relaxation of LiGaI3 on the coarser k-mesh, printed by the script:
step   energy/eV  volume/Å³  force/(eV/Å)  pressure/GPa  cycles
   1  -369.86447    695.852        0.0932        -0.356      16
   2  -369.88744    682.026         0.096        -0.111      10
   3  -369.89611    673.254        0.0337          0.09      10
   4  -369.89833    677.152        0.0043        -0.036      14

VASP's OSZICAR for LiGaI3, on the final 3×3×2 k-mesh:
       N       E                     dE             d eps       ncg     rms          rms(c)
DAV:   1    -0.369905674991E+03   -0.36991E+03   -0.49838E+00  2228   0.116E+01    0.668E+00
DAV:   2    -0.369893220536E+03    0.12454E-01   -0.39843E-01  3168   0.539E+00    0.493E+00
DAV:   3    -0.369905640614E+03   -0.12420E-01   -0.20038E-01  3304   0.430E+00    0.303E+00
DAV:   4    -0.369902844462E+03    0.27962E-02   -0.50528E-02  3344   0.362E+00    0.226E+00
DAV:   5    -0.369899847621E+03    0.29968E-02   -0.21347E-02  3448   0.156E+00    0.446E-01
DAV:   6    -0.369900421877E+03   -0.57426E-03   -0.44894E-03  3144   0.703E-01    0.466E-01
DAV:   7    -0.369899517065E+03    0.90481E-03   -0.55154E-04  3488   0.288E-01    0.572E-01
DAV:   8    -0.369900461597E+03   -0.94453E-03   -0.32037E-04  3152   0.250E-01    0.386E-01
DAV:   9    -0.369900187870E+03    0.27373E-03   -0.10558E-04  2736   0.805E-02    0.783E-02
DAV:  10    -0.369900161047E+03    0.26823E-04   -0.79997E-06  2032   0.302E-02    0.464E-02
DAV:  11    -0.369900156418E+03    0.46290E-05   -0.13740E-06  1800   0.119E-02
   1 F= -.36990016E+03 E0= -.36990016E+03  d E =-.347698E-15

NaGaI4, as DFT relaxed it:
P21/c; a 8.289, b 7.524, c 15.151, α 90.0, β 92.2, γ 90.0
Na 4e 0.153 0.000 0.371
Ga 4e 0.292 0.810 0.598
I 4e 0.941 0.346 0.321
I 4e 0.684 0.160 0.052
I 4e 0.201 0.136 0.574
I 4e 0.453 0.288 0.804
Na has 6 I at 3.10–3.25 Å; Ga has 4 I at 2.54–2.61 Å.

The relaxation of NaGaI4 on the coarser k-mesh, printed by the script:
step   energy/eV  volume/Å³  force/(eV/Å)  pressure/GPa  cycles
   1   -467.4649   1001.387        0.1194        -0.329      20
   2   -467.5106    981.481        0.1258        -0.197      11
   3  -467.55081    963.662        0.0857        -0.109       9
   4  -467.57125    944.326        0.0319             0      11

VASP's OSZICAR for NaGaI4, on the final 3×3×2 k-mesh:
       N       E                     dE             d eps       ncg     rms          rms(c)
DAV:   1    -0.467634660632E+03   -0.46763E+03   -0.57234E+00  2216   0.108E+01    0.680E+00
DAV:   2    -0.467598086555E+03    0.36574E-01   -0.49033E-01  2960   0.428E+00    0.471E+00
DAV:   3    -0.467602723342E+03   -0.46368E-02   -0.12546E-01  3080   0.165E+00    0.262E+00
DAV:   4    -0.467602458729E+03    0.26461E-03   -0.19533E-02  3712   0.457E-01    0.243E+00
DAV:   5    -0.467601106373E+03    0.13524E-02   -0.34515E-03  3144   0.137E-01    0.179E+00
DAV:   6    -0.467597034846E+03    0.40715E-02   -0.43993E-03  2528   0.347E-01    0.243E+00
DAV:   7    -0.467599649884E+03   -0.26150E-02   -0.91665E-04  2752   0.150E-01    0.490E-01
DAV:   8    -0.467599595558E+03    0.54326E-04   -0.38574E-04  3144   0.329E-02    0.624E-01
DAV:   9    -0.467599179256E+03    0.41630E-03   -0.22725E-05  2024   0.202E-02    0.312E-01
DAV:  10    -0.467598893796E+03    0.28546E-03   -0.65393E-06  1648   0.128E-02    0.952E-02
DAV:  11    -0.467598794957E+03    0.98838E-04   -0.72081E-06  1608   0.956E-03    0.159E-01
DAV:  12    -0.467598827444E+03   -0.32487E-04   -0.21210E-06  1536   0.769E-03    0.117E-01
DAV:  13    -0.467598861501E+03   -0.34057E-04   -0.16926E-06  1536   0.711E-03    0.710E-02
DAV:  14    -0.467598901137E+03   -0.39636E-04   -0.16229E-06  1528   0.510E-03    0.204E-02
DAV:  15    -0.467598913871E+03   -0.12734E-04   -0.10247E-06  1488   0.534E-03    0.395E-03
DAV:  16    -0.467598921954E+03   -0.80835E-05   -0.59064E-07  1488   0.375E-03    0.926E-03
DAV:  17    -0.467598927105E+03   -0.51504E-05   -0.40122E-07  1472   0.363E-03
   1 F= -.46759893E+03 E0= -.46759893E+03  d E =-.398353E-11

Ga2I3, as DFT relaxed it:
P21/c; a 7.614, b 8.524, c 13.550, α 90.0, β 122.9, γ 90.0
Ga 4e 0.125 0.402 0.559
Ga 4e 0.749 0.115 0.208
I 4e 0.414 0.986 0.263
I 4e 0.687 0.703 0.543
I 4e 0.940 0.336 0.086
Ga has 3 or 6 I at 2.60–3.50 Å.

The relaxation of Ga2I3 on the coarser k-mesh, printed by the script:
step   energy/eV  volume/Å³  force/(eV/Å)  pressure/GPa  cycles
   1  -388.53674     794.98        0.1277        -0.632      15
   2  -388.59409    779.178        0.1205        -0.461      10
   3  -388.64562    763.276        0.0872        -0.292      11
   4  -388.68173    748.094         0.054        -0.114      17
   5  -388.68635     733.64         0.035         0.092      22
   6  -388.69101    738.011        0.0143         0.006      12
   7  -388.69124    738.107        0.0108         0.019      13

VASP's OSZICAR for Ga2I3, on the final 3×3×2 k-mesh:
       N       E                     dE             d eps       ncg     rms          rms(c)
DAV:   1    -0.388674755283E+03   -0.38867E+03   -0.47721E+00  2096   0.103E+01    0.532E+00
DAV:   2    -0.388674587200E+03    0.16808E-03   -0.82608E-01  3152   0.415E+00    0.697E+00
DAV:   3    -0.388683592496E+03   -0.90053E-02   -0.42761E-02  3240   0.838E-01    0.702E+00
DAV:   4    -0.388685398301E+03   -0.18058E-02   -0.56018E-03  3544   0.147E-01    0.741E+00
DAV:   5    -0.388675280251E+03    0.10118E-01   -0.75449E-03  2592   0.478E-01    0.919E+00
DAV:   6    -0.386362038001E+03    0.23132E+01   -0.36379E+01  1920   0.165E+01    0.635E+01
DAV:   7    -0.388653955180E+03   -0.22919E+01   -0.10833E+01  2704   0.109E+01    0.385E+00
DAV:   8    -0.388751433567E+03   -0.97478E-01   -0.43251E-01  2784   0.194E+00    0.194E+01
DAV:   9    -0.388751231476E+03    0.20209E-03   -0.87248E-02  3232   0.926E-01    0.321E+01
DAV:  10    -0.388721482700E+03    0.29749E-01   -0.17427E-01  3448   0.121E+00    0.124E+01
DAV:  11    -0.388724710553E+03   -0.32279E-02   -0.58418E-03  2512   0.342E-01    0.132E+01
DAV:  12    -0.388721366632E+03    0.33439E-02   -0.17044E-03  3232   0.234E-01    0.119E+01
DAV:  13    -0.388710527836E+03    0.10839E-01   -0.15855E-02  3456   0.303E-01    0.844E+00
DAV:  14    -0.388710525267E+03    0.25694E-05   -0.44575E-02  3264   0.436E-01    0.316E+00
DAV:  15    -0.388706159985E+03    0.43653E-02   -0.77471E-03  2864   0.452E-01    0.217E+00
DAV:  16    -0.388704644816E+03    0.15152E-02   -0.24842E-03  2960   0.216E-01    0.324E+00
DAV:  17    -0.388705129715E+03   -0.48490E-03   -0.54932E-04  3176   0.841E-02    0.287E+00
DAV:  18    -0.388704934220E+03    0.19549E-03   -0.40217E-04  3128   0.843E-02    0.324E+00
DAV:  19    -0.388705263422E+03   -0.32920E-03   -0.70558E-04  3072   0.440E-02    0.332E+00
DAV:  20    -0.388705497114E+03   -0.23369E-03   -0.16854E-03  3120   0.748E-02    0.367E+00
DAV:  21    -0.388706280551E+03   -0.78344E-03   -0.20216E-02  3424   0.164E-01    0.309E+00
DAV:  22    -0.388706219414E+03    0.61138E-04   -0.51760E-04  2816   0.650E-02    0.294E+00
DAV:  23    -0.388706233390E+03   -0.13976E-04   -0.69289E-05  2224   0.181E-02    0.296E+00
DAV:  24    -0.388706156035E+03    0.77355E-04   -0.29703E-05  2088   0.120E-02    0.286E+00
DAV:  25    -0.388706027616E+03    0.12842E-03   -0.12637E-04  2800   0.188E-02    0.266E+00
DAV:  26    -0.388705179014E+03    0.84860E-03   -0.45066E-04  3104   0.302E-02    0.195E+00
DAV:  27    -0.388704629471E+03    0.54954E-03   -0.68660E-05  2520   0.367E-02    0.144E+00
DAV:  28    -0.388702320034E+03    0.23094E-02   -0.20029E-03  3048   0.664E-02    0.190E+00
DAV:  29    -0.388703766271E+03   -0.14462E-02   -0.19359E-03  2912   0.805E-02    0.121E+00
DAV:  30    -0.388702450167E+03    0.13161E-02   -0.42829E-04  2856   0.410E-02    0.556E-01
DAV:  31    -0.388702655075E+03   -0.20491E-03   -0.31551E-05  1896   0.204E-02    0.374E-01
DAV:  32    -0.388702754331E+03   -0.99256E-04   -0.47280E-05  1848   0.150E-02    0.231E-01
DAV:  33    -0.388702622549E+03    0.13178E-03   -0.40982E-06  1152   0.111E-02    0.153E-01
DAV:  34    -0.388702572227E+03    0.50322E-04   -0.25799E-06  1128   0.969E-03    0.927E-02
DAV:  35    -0.388702601337E+03   -0.29110E-04   -0.20051E-06  1104   0.775E-03    0.909E-02
DAV:  36    -0.388702576373E+03    0.24964E-04   -0.14943E-06  1088   0.810E-03    0.585E-02
DAV:  37    -0.388702572463E+03    0.39101E-05   -0.12748E-06  1056   0.510E-03
   1 F= -.38870257E+03 E0= -.38870257E+03  d E =-.269657E-14

NaI, as DFT relaxed it:
Fm-3m; a 6.393, b 6.393, c 6.393, α 90.0, β 90.0, γ 90.0
Na 4a 0.000 0.000 0.000
I 4b 0.500 0.000 0.000
Na has 6 I at 3.20 Å.

The relaxation of NaI on the coarser k-mesh, printed by the script:
step  energy/eV  volume/Å³  force/(eV/Å)  pressure/GPa  cycles
   1  -30.58025     66.655             0        -0.348      11
   2  -30.58191     65.331             0         -0.01      10

VASP's OSZICAR for NaI, on the final 6×6×6 k-mesh:
       N       E                     dE             d eps       ncg     rms          rms(c)
DAV:   1    -0.305935900810E+02   -0.30594E+02   -0.49303E-01   684   0.444E+00    0.155E+00
DAV:   2    -0.305846030360E+02    0.89870E-02   -0.35191E-02   800   0.178E+00    0.111E+00
DAV:   3    -0.305829560221E+02    0.16470E-02   -0.88199E-03   816   0.832E-01    0.106E-01
DAV:   4    -0.305827688035E+02    0.18722E-03   -0.66542E-04   852   0.227E-01    0.465E-02
DAV:   5    -0.305826507345E+02    0.11807E-03   -0.51509E-05   732   0.445E-02    0.153E-02
DAV:   6    -0.305826125908E+02    0.38144E-04   -0.34429E-06   860   0.121E-02    0.779E-03
DAV:   7    -0.305826044087E+02    0.81821E-05   -0.20701E-07   708   0.300E-03    0.255E-03
DAV:   8    -0.305826046063E+02   -0.19761E-06   -0.82112E-09   432   0.666E-04
   1 F= -.30582605E+02 E0= -.30582605E+02  d E =-.226090E-12

Ga, as DFT relaxed it:
Cmce; a 4.426, b 7.563, c 4.526, α 90.0, β 90.0, γ 90.0
Ga 8f 0.500 0.845 0.414
Ga has 7 neighbours at 2.48–2.75 Å.

The relaxation of Ga on the coarser k-mesh, printed by the script:
step  energy/eV  volume/Å³  force/(eV/Å)  pressure/GPa  cycles
   1  -43.91429     76.688        0.1062        -0.796      14
   2  -43.91653     75.164        0.1001         0.557      10
   3   -43.9208     75.692        0.0376          0.06      11
   4   -43.9229      75.76          0.01         0.018      10

VASP's OSZICAR for Ga, on the final 9×9×7 k-mesh:
       N       E                     dE             d eps       ncg     rms          rms(c)
DAV:   1    -0.439208175546E+02   -0.43921E+02   -0.16161E+00 12280   0.102E+01    0.648E+00
DAV:   2    -0.439019580662E+02    0.18859E-01   -0.13839E-01 11864   0.530E+00    0.517E+00
DAV:   3    -0.439138539984E+02   -0.11896E-01   -0.66455E-02 12048   0.217E+00    0.347E+00
DAV:   4    -0.439611154456E+02   -0.47261E-01   -0.68849E-02 11216   0.229E+00    0.165E+01
DAV:   5    -0.439122265133E+02    0.48889E-01   -0.34748E-02 11720   0.101E+00    0.320E+00
DAV:   6    -0.439116368242E+02    0.58969E-03   -0.15393E-03  9960   0.174E-01    0.212E+00
DAV:   7    -0.439110920569E+02    0.54477E-03   -0.49591E-05 10832   0.429E-02    0.130E+00
DAV:   8    -0.439107227732E+02    0.36928E-03   -0.10029E-05 10784   0.406E-02    0.674E-01
DAV:   9    -0.439104579141E+02    0.26486E-03   -0.49103E-06  8544   0.153E-02    0.109E-01
DAV:  10    -0.439104217666E+02    0.36148E-04   -0.74129E-07  8208   0.619E-03    0.213E-02
DAV:  11    -0.439104111091E+02    0.10658E-04   -0.76688E-08  7560   0.284E-03    0.477E-03
DAV:  12    -0.439104122820E+02   -0.11729E-05   -0.29084E-08  6184   0.177E-03
   1 F= -.43910412E+02 E0= -.43908278E+02  d E =-.426816E-02

GaAg2, as DFT relaxed it:
P-62m; a 7.702, b 7.702, c 2.886, α 90.0, β 90.0, γ 120.0
Ga 2c 0.333 0.667 0.000
Ga 1b 0.000 0.000 0.500
Ag 3f 0.305 0.305 0.000
Ag 3g 0.362 0.000 0.500
Ga has 11 neighbours at 2.68–2.89 Å; Ag has 12 or 13 neighbours at 2.68–2.97 Å.

The relaxation of GaAg2 on the coarser k-mesh, printed by the script:
step   energy/eV  volume/Å³  force/(eV/Å)  pressure/GPa  cycles
   1  -145.64803    151.046        0.0797        -1.824      19
   2  -145.66849    148.065        0.0025         0.164      11
   3  -145.66859    148.288        0.0015         0.062      11

VASP's OSZICAR for GaAg2, on the final 11×5×5 k-mesh:
       N       E                     dE             d eps       ncg     rms          rms(c)
DAV:   1    -0.145862608588E+03   -0.14586E+03   -0.33729E+00  8504   0.156E+01    0.446E+00
DAV:   2    -0.145749006530E+03    0.11360E+00   -0.66078E-01  8744   0.914E+00    0.321E+00
DAV:   3    -0.145756549158E+03   -0.75426E-02   -0.79452E-02 10504   0.157E+00    0.348E+00
DAV:   4    -0.145758296052E+03   -0.17469E-02   -0.63523E-03  8524   0.539E-01    0.490E+00
DAV:   5    -0.145760206806E+03   -0.19108E-02   -0.39561E-02  9092   0.740E-01    0.383E+00
DAV:   6    -0.145760621505E+03   -0.41470E-03   -0.18339E-03  8884   0.231E-01    0.341E+00
DAV:   7    -0.145760720633E+03   -0.99128E-04   -0.11281E-03  8396   0.734E-02    0.327E+00
DAV:   8    -0.145760653616E+03    0.67017E-04   -0.10906E-04  7332   0.378E-02    0.302E+00
DAV:   9    -0.145759330663E+03    0.13230E-02   -0.76994E-05  7104   0.713E-02    0.968E-01
DAV:  10    -0.145759021396E+03    0.30927E-03   -0.53500E-05  6640   0.333E-02    0.395E-01
DAV:  11    -0.145758953677E+03    0.67719E-04   -0.63615E-06  5484   0.136E-02    0.274E-01
DAV:  12    -0.145758884780E+03    0.68897E-04   -0.64195E-06  5240   0.134E-02    0.121E-01
DAV:  13    -0.145758871457E+03    0.13323E-04   -0.14357E-06  4156   0.960E-03    0.946E-02
DAV:  14    -0.145758844378E+03    0.27079E-04   -0.16043E-06  4256   0.805E-03    0.229E-02
DAV:  15    -0.145758836620E+03    0.77575E-05   -0.57154E-07  3892   0.661E-03    0.235E-03
DAV:  16    -0.145758835868E+03    0.75246E-06   -0.50862E-07  3872   0.555E-03
   1 F= -.14575884E+03 E0= -.14575460E+03  d E =-.847052E-02

GaI2, as DFT relaxed it:
R3c; a 25.255, b 25.255, c 7.581, α 90.0, β 90.0, γ 120.0
Ga 18b 0.817 0.320 0.435
Ga 18b 0.863 0.528 0.438
I 18b 0.166 0.755 0.988
I 18b 0.077 0.568 0.948
I 18b 0.766 0.337 0.832
I 18b 0.994 0.256 0.343
Ga has 4 or 7 I at 2.54–3.66 Å.

The relaxation of GaI2 on the coarser k-mesh, printed by the script:
step   energy/eV  volume/Å³  force/(eV/Å)  pressure/GPa  cycles
   1  -732.90183   1561.747        0.0793        -0.622      22
   2  -733.01952   1530.704        0.0773        -0.548      10
   3  -733.17836   1484.708        0.0702         -0.45      14
   4  -733.28215   1441.847        0.0511        -0.303      10
   5  -733.31871   1395.849        0.0251        -0.019      12

VASP's OSZICAR for GaI2, on the final 3×2×2 k-mesh:
       N       E                     dE             d eps       ncg     rms          rms(c)
DAV:   1    -0.733406908628E+03   -0.73341E+03   -0.96555E+00  2272   0.125E+01    0.913E+00
DAV:   2    -0.733324389717E+03    0.82519E-01   -0.11483E+00  2976   0.489E+00    0.707E+00
DAV:   3    -0.733348140549E+03   -0.23751E-01   -0.20595E-01  3312   0.139E+00    0.564E+00
DAV:   4    -0.733355624912E+03   -0.74844E-02   -0.97971E-02  3592   0.585E-01    0.469E+00
DAV:   5    -0.733353234692E+03    0.23902E-02   -0.58117E-02  3784   0.300E-01    0.255E+00
DAV:   6    -0.733357702483E+03   -0.44678E-02   -0.29847E-03  2816   0.168E-01    0.288E+00
DAV:   7    -0.733044884301E+03    0.31282E+00   -0.61721E+00  2792   0.191E+00    0.172E+01
DAV:   8    -0.733351804810E+03   -0.30692E+00   -0.28473E+00  3180   0.161E+00    0.907E-01
DAV:   9    -0.733354800207E+03   -0.29954E-02   -0.23766E-02  2840   0.482E-01    0.322E-01
DAV:  10    -0.733353738076E+03    0.10621E-02   -0.83946E-04  3328   0.739E-02    0.108E+00
DAV:  11    -0.733353766340E+03   -0.28264E-04   -0.64646E-04  2696   0.226E-02    0.205E+00
DAV:  12    -0.733354411957E+03   -0.64562E-03   -0.17993E-03  2664   0.375E-02    0.258E-01
DAV:  13    -0.733354048526E+03    0.36343E-03   -0.11108E-04  2032   0.207E-02    0.805E-01
DAV:  14    -0.733354063172E+03   -0.14646E-04   -0.20564E-05  1792   0.101E-02    0.741E-01
DAV:  15    -0.733354478269E+03   -0.41510E-03   -0.17759E-04  1984   0.116E-02    0.844E-02
DAV:  16    -0.733354602179E+03   -0.12391E-03   -0.55769E-06  1392   0.825E-03    0.620E-02
DAV:  17    -0.733354669640E+03   -0.67461E-04   -0.54144E-06  1320   0.676E-03    0.170E-01
DAV:  18    -0.733354618290E+03    0.51351E-04   -0.35060E-06  1252   0.786E-03    0.137E-01
DAV:  19    -0.733354567124E+03    0.51166E-04   -0.16347E-06  1208   0.504E-03    0.845E-02
DAV:  20    -0.733354539883E+03    0.27241E-04   -0.11107E-06  1176   0.465E-03    0.543E-02
DAV:  21    -0.733354522582E+03    0.17301E-04   -0.72606E-07  1128   0.320E-03    0.313E-02
DAV:  22    -0.733354504776E+03    0.17805E-04   -0.54756E-07  1084   0.331E-03    0.108E-02
DAV:  23    -0.733354498040E+03    0.67362E-05   -0.42977E-07  1040   0.240E-03
   1 F= -.73335450E+03 E0= -.73335450E+03  d E =-.100474E-11

CuI, as DFT relaxed it:
F-43m; a 5.984, b 5.984, c 5.984, α 90.0, β 90.0, γ 90.0
Cu 4a 0.000 0.000 0.000
I 4c 0.250 0.250 0.250
Cu has 4 I at 2.59 Å.

The relaxation of CuI on the coarser k-mesh, printed by the script:
step  energy/eV  volume/Å³  force/(eV/Å)  pressure/GPa  cycles
   1  -35.21668      54.25             0        -0.625       8
   2  -35.21744     53.173             0         0.251      11
   3  -35.21813     53.573             0        -0.071      11

VASP's OSZICAR for CuI, on the final 7×7×7 k-mesh:
       N       E                     dE             d eps       ncg     rms          rms(c)
DAV:   1    -0.353660454538E+02   -0.35366E+02   -0.15287E+00  1536   0.102E+01    0.426E+00
DAV:   2    -0.352813486466E+02    0.84697E-01   -0.21625E+00  1776   0.159E+01    0.263E+00
DAV:   3    -0.352251609474E+02    0.56188E-01   -0.43620E-01  1728   0.582E+00    0.629E-01
DAV:   4    -0.352254848214E+02   -0.32387E-03   -0.75972E-03  1696   0.671E-01    0.438E-01
DAV:   5    -0.352255708837E+02   -0.86062E-04   -0.44479E-04  1728   0.873E-02    0.798E-02
DAV:   6    -0.352255584438E+02    0.12440E-04   -0.70327E-05  1824   0.758E-02    0.126E-02
DAV:   7    -0.352255599090E+02   -0.14652E-05   -0.35249E-06  1744   0.832E-03    0.641E-03
DAV:   8    -0.352255597568E+02    0.15217E-06   -0.11685E-06  1632   0.104E-02
   1 F= -.35225560E+02 E0= -.35225560E+02  d E =-.160410E-21

GaI3, as DFT relaxed it:
P21/c; a 9.568, b 6.039, c 11.842, α 90.0, β 107.8, γ 90.0
Ga 4e 0.802 0.997 0.951
I 4e 0.666 0.249 0.787
I 4e 0.669 0.743 0.050
I 4e 0.998 0.231 0.119
Ga has 4 I at 2.50–2.68 Å.

The relaxation of GaI3 on the coarser k-mesh, printed by the script:
step   energy/eV  volume/Å³  force/(eV/Å)  pressure/GPa  cycles
   1  -344.60851    694.482        0.0638        -0.476      42
   2  -344.64097    680.684        0.0608        -0.345      12
   3  -344.67658    664.292        0.0458        -0.179      14
   4  -344.68569    647.423        0.0192         0.012       9
   5  -344.68731     647.62        0.0209         0.011      10
   6  -344.68831    651.595        0.0118        -0.039      12

VASP's OSZICAR for GaI3, on the final 4×3×2 k-mesh:
       N       E                     dE             d eps       ncg     rms          rms(c)
DAV:   1    -0.344724861995E+03   -0.34472E+03   -0.41768E+00  2640   0.114E+01    0.638E+00
DAV:   2    -0.344687103107E+03    0.37759E-01   -0.37880E-01  3328   0.427E+00    0.423E+00
DAV:   3    -0.344691824523E+03   -0.47214E-02   -0.10022E-01  3656   0.145E+00    0.303E+00
DAV:   4    -0.344694434932E+03   -0.26104E-02   -0.25896E-02  3912   0.440E-01    0.264E+00
DAV:   5    -0.344693374506E+03    0.10604E-02   -0.54861E-03  3928   0.209E-01    0.218E+00
DAV:   6    -0.344691450041E+03    0.19245E-02   -0.94167E-03  3080   0.429E-01    0.349E+00
DAV:   7    -0.344691691360E+03   -0.24132E-03   -0.41061E-03  3116   0.317E-01    0.698E-01
DAV:   8    -0.344691946750E+03   -0.25539E-03   -0.15960E-03  3008   0.874E-02    0.103E+00
DAV:   9    -0.344691761498E+03    0.18525E-03   -0.20416E-04  3700   0.366E-02    0.874E-01
DAV:  10    -0.344691551191E+03    0.21031E-03   -0.95936E-05  2616   0.317E-02    0.660E-01
DAV:  11    -0.344693116321E+03   -0.15651E-02   -0.23835E-03  2788   0.202E-01    0.233E+00
DAV:  12    -0.344693488941E+03   -0.37262E-03   -0.17736E-03  2960   0.886E-02    0.235E+00
DAV:  13    -0.344692024088E+03    0.14649E-02   -0.56005E-04  2992   0.953E-02    0.114E+00
DAV:  14    -0.344691382883E+03    0.64121E-03   -0.49900E-04  3216   0.575E-02    0.518E-01
DAV:  15    -0.344691043438E+03    0.33945E-03   -0.46502E-05  3200   0.254E-02    0.225E-01
DAV:  16    -0.344691066685E+03   -0.23246E-04   -0.53346E-06  2064   0.108E-02    0.245E-01
DAV:  17    -0.344690895476E+03    0.17121E-03   -0.44504E-06  1808   0.239E-02    0.638E-02
DAV:  18    -0.344690873944E+03    0.21532E-04   -0.21173E-06  1616   0.112E-02    0.440E-02
DAV:  19    -0.344690847006E+03    0.26939E-04   -0.13110E-06  1536   0.598E-03    0.154E-02
DAV:  20    -0.344690839039E+03    0.79668E-05   -0.78414E-07  1512   0.712E-03    0.906E-03
DAV:  21    -0.344690818841E+03    0.20197E-04   -0.70227E-07  1536   0.385E-03    0.164E-02
DAV:  22    -0.344690821439E+03   -0.25976E-05   -0.53395E-07  1528   0.461E-03
   1 F= -.34469082E+03 E0= -.34469082E+03  d E =-.423628E-21

LiGaI4, as DFT relaxed it:
P21/c; a 8.052, b 7.361, c 14.688, α 90.0, β 92.8, γ 90.0
Li 4e 0.852 0.994 0.622
Ga 4e 0.703 0.825 0.401
I 4e 0.063 0.330 0.686
I 4e 0.314 0.171 0.944
I 4e 0.812 0.151 0.432
I 4e 0.568 0.316 0.195
Li has 6 I at 2.87–3.12 Å; Ga has 4 I at 2.54–2.59 Å.

The relaxation of LiGaI4 on the coarser k-mesh, printed by the script:
step   energy/eV  volume/Å³  force/(eV/Å)  pressure/GPa  cycles
   1  -469.68773    940.858        0.0694        -0.423      17
   2  -469.75293    922.152        0.0769        -0.318       9
   3  -469.84059    896.224        0.0574        -0.196      10
   4  -469.88798    870.565        0.0419        -0.016       9
   5  -469.88938    864.282        0.0179          0.05      11
   6  -469.89202    869.537        0.0132        -0.007      11

VASP's OSZICAR for LiGaI4, on the final 3×3×2 k-mesh:
       N       E                     dE             d eps       ncg     rms          rms(c)
DAV:   1    -0.469958768245E+03   -0.46996E+03   -0.60977E+00  2112   0.119E+01    0.732E+00
DAV:   2    -0.469928770915E+03    0.29997E-01   -0.48440E-01  2872   0.404E+00    0.498E+00
DAV:   3    -0.469935687928E+03   -0.69170E-02   -0.11173E-01  2784   0.155E+00    0.263E+00
DAV:   4    -0.469935492976E+03    0.19495E-03   -0.22035E-02  3312   0.584E-01    0.241E+00
DAV:   5    -0.469934046136E+03    0.14468E-02   -0.38968E-03  3504   0.163E-01    0.161E+00
DAV:   6    -0.469930905275E+03    0.31409E-02   -0.26839E-03  2376   0.272E-01    0.185E+00
DAV:   7    -0.469933083323E+03   -0.21780E-02   -0.65534E-04  2432   0.112E-01    0.440E-01
DAV:   8    -0.469933053624E+03    0.29699E-04   -0.24437E-04  2840   0.318E-02    0.543E-01
DAV:   9    -0.469932764083E+03    0.28954E-03   -0.10987E-05  1760   0.162E-02    0.307E-01
DAV:  10    -0.469932618323E+03    0.14576E-03   -0.37797E-06  1616   0.108E-02    0.104E-01
DAV:  11    -0.469932387346E+03    0.23098E-03   -0.39918E-06  1584   0.899E-03    0.152E-01
DAV:  12    -0.469932423894E+03   -0.36548E-04   -0.23803E-06  1552   0.112E-02    0.110E-01
DAV:  13    -0.469932473950E+03   -0.50056E-04   -0.25715E-06  1520   0.667E-03    0.577E-02
DAV:  14    -0.469932502210E+03   -0.28260E-04   -0.13812E-06  1488   0.901E-03    0.258E-02
DAV:  15    -0.469932521813E+03   -0.19603E-04   -0.12665E-06  1472   0.371E-03    0.616E-03
DAV:  16    -0.469932525703E+03   -0.38899E-05   -0.47535E-07  1472   0.417E-03
   1 F= -.46993253E+03 E0= -.46993253E+03  d E =-.211294E-13

The lowest states of the two searches for GaI, in the potential:
group  atoms  Å³/atom  meV/atom
Cmcm       4    34.04       0.0
Cmcm       4    34.04       0.0
P1        12    34.44       7.2
P21/c     24    34.34       7.3
P-1       16    32.74       8.4
Cc         8    32.74       9.9
C2/c      32    33.28      11.3
P2/c      16    33.35      17.4
Pc         8    33.02      18.1
Pmma       4    37.16      19.1
P-1       16    33.46      19.1
Pmc21     16    33.37      20.7

The lowest of them:
Cmcm; a 4.059, b 14.706, c 4.562, α 90.0, β 90.0, γ 90.0
Ga 4c 0.500 0.970 0.250
I 4c 0.000 0.844 0.250
Ga has 2 I at 2.75 Å.

The lowest states of the two searches for NaGaI2, in the potential:
group  atoms  Å³/atom  meV/atom
Pnma      16    35.21       0.0
Pm        20    32.60       3.3
Pm        20    32.55       4.2
Pm        20    32.62       6.2
P21       32    35.07       6.6
Pm        32    33.88       7.4
P1        20    32.98       7.7
Pm        20    33.90       7.9
Pm        16    33.94       9.0
P3m1      24    33.93       9.6
P21/m     16    36.49      11.3
Pm        16    33.99      12.2

The lowest of them:
Pnma; a 13.212, b 4.575, c 9.320, α 90.0, β 90.0, γ 90.0
Na 4c 0.348 0.250 0.881
Ga 4c 0.024 0.750 0.971
I 4c 0.274 0.250 0.544
I 4c 0.487 0.250 0.180
Na has 6 I at 3.19–3.34 Å; Ga has 2 I at 2.71–2.75 Å.

The lowest states of the two searches for GaCuI2, in the potential:
group  atoms  Å³/atom  meV/atom
P-1       32    30.08       0.0
C2        32    30.04       0.0
P-1       32    29.93       3.7
C2/m      64    30.33       7.9
C2/m       8    30.29       8.3
C2/m      64    30.56       8.8
C2/m       8    29.56      17.6
C2/m      16    30.13      20.0
P1        24    29.76      20.6
P1        32    29.70      20.7
P1        16    29.76      21.0
P-1       16    30.55      21.1

The lowest of them:
P-1; a 8.149, b 8.342, c 14.465, α 98.3, β 98.3, γ 90.0
Ga 2i 0.765 0.913 0.062
Ga 2i 0.767 0.617 0.062
Ga 2i 0.735 0.383 0.938
Ga 2i 0.734 0.086 0.938
Cu 2i 0.632 0.392 0.502
Cu 2i 0.367 0.108 0.498
Cu 2i 0.132 0.359 0.501
Cu 2i 0.866 0.142 0.498
I 2i 0.350 0.333 0.382
I 2i 0.546 0.042 0.178
I 2i 0.455 0.456 0.824
I 2i 0.648 0.168 0.617
I 2i 0.850 0.360 0.382
I 2i 0.045 0.044 0.176
I 2i 0.954 0.453 0.822
I 2i 0.148 0.141 0.616
Ga has 2 I at 2.74 Å; Cu has 4 I at 2.63–2.68 Å.

The lowest states of the two searches for GaAgI2, in the potential:
group   atoms  Å³/atom  meV/atom
C2/c        8    29.92       0.0
P-1         8    29.93       0.0
P-1        16    29.91       0.0
C2/m        8    29.91       0.0
C2/m        8    29.89       0.0
I4/mcm      8    29.79       0.2
I4/mcm      8    29.79       0.2
Pnma       16    31.75       6.3
P1         32    30.62       8.1
Pca21      16    31.88       8.5
P1         64    29.98       8.7
Pnma       16    32.63       9.3

The lowest of them:
Cc; a 10.879, b 8.032, c 7.449, α 90.0, β 132.7, γ 90.0
Ga 4a 0.841 0.526 0.898
Ag 4a 0.842 0.996 0.399
I 4a 0.152 0.311 0.958
I 4a 0.032 0.811 0.840
Ga has 8 I at 3.30–3.63 Å; Ag has 4 I at 2.84–2.85 Å.

The lowest states of the two searches for LiGaI3, in the potential:
group  atoms  Å³/atom  meV/atom
P21/m     20    33.01       0.0
P21/m     20    33.01       0.0
P-1       10    34.19       3.2
C2/m      10    34.60       5.3
P1        20    34.05       9.2
P1        20    34.82      13.0
P1        20    33.72      13.2
P1        20    33.73      13.2
P1        60    33.44      13.2
P1        20    34.88      13.3
P-1       20    34.33      13.9
P1        20    34.76      14.7

The lowest of them:
P21/m; a 7.072, b 11.212, c 8.329, α 90.0, β 91.8, γ 90.0
Li 2d 0.500 0.500 0.500
Li 2a 0.000 0.500 0.000
Ga 2e 0.473 0.250 0.968
Ga 2e 0.632 0.750 0.758
I 2e 0.163 0.750 0.067
I 4f 0.841 0.569 0.680
I 4f 0.328 0.067 0.812
I 2e 0.355 0.750 0.544
Li has 6 I at 2.90–3.07 Å; Ga has 3 I at 2.60–2.62 Å.

The lowest states of the two searches for NaGaI3, in the potential:
group  atoms  Å³/atom  meV/atom
P1        30    37.78       0.0
C2/m      20    38.04       0.1
P-1       10    37.77       0.2
P-31m     10    36.14       2.2
C2/m      10    36.41       2.3
P-1       20    36.45       5.2
P21/m     20    37.39       5.3
P1        30    38.25      11.2
P1        20    36.41      15.3
P312      10    37.93      17.4
Pm        20    38.13      17.5
P312      10    37.27      19.0

The lowest of them:
P1; a 7.764, b 7.778, c 20.542, α 94.3, β 94.3, γ 112.7
Na 0.489 0.371 0.163
Na 0.853 0.007 0.161
Na 0.278 0.159 0.496
Na 0.643 0.795 0.494
Na 0.353 0.908 0.830
Na 0.719 0.545 0.830
Ga 0.309 0.827 0.182
Ga 0.032 0.549 0.147
Ga 0.089 0.604 0.479
Ga 0.835 0.351 0.516
Ga 0.162 0.355 0.812
Ga 0.908 0.100 0.848
I 0.863 0.379 0.243
I 0.564 0.758 0.252
I 0.781 0.621 0.075
I 0.469 0.987 0.083
I 0.237 0.081 0.252
I 0.111 0.305 0.074
I 0.949 0.141 0.585
I 0.631 0.474 0.585
I 0.609 0.128 0.416
I 0.289 0.482 0.407
I 0.321 0.836 0.576
I 0.969 0.805 0.407
I 0.031 0.899 0.920
I 0.700 0.216 0.919
I 0.681 0.870 0.750
I 0.366 0.233 0.741
I 0.392 0.582 0.910
I 0.046 0.561 0.741
Na has 6 I at 3.15–3.24 Å; Ga has 3 I at 2.60–2.61 Å.

The lowest states of the two searches for GaCuI3, in the potential:
group  atoms  Å³/atom  meV/atom
P1        10    34.10       0.0
P1        20    33.53       0.7
P1        10    34.61       4.4
P1        30    34.70       4.7
P1        10    34.61       4.7
P1        30    34.90       6.5
P1        20    33.70      17.6
P1        20    33.79      20.7
P1        20    33.42      23.9
P1        20    33.90      25.7
P1        20    33.31      26.2
P-1       20    34.09      27.2

The lowest of them:
P1; a 6.925, b 7.027, c 8.252, α 78.4, β 80.1, γ 60.5
Ga 0.465 0.241 0.328
Ga 0.376 0.307 0.614
Cu 0.711 0.715 0.613
Cu 0.210 0.832 0.325
I 0.154 0.222 0.208
I 0.819 0.845 0.306
I 0.506 0.553 0.125
I 0.996 0.328 0.737
I 0.325 0.704 0.632
I 0.654 0.995 0.811
Ga has 3 I at 2.58–2.67 Å; Cu has 4 I at 2.57–2.69 Å.

The lowest states of the two searches for GaAgI3, in the potential:
group  atoms  Å³/atom  meV/atom
P1        10    36.11       0.0
C2/c      20    36.30       0.7
P1        20    36.33       1.4
P1        20    35.90       2.2
P1        30    36.28       2.7
P-1       10    35.66       3.5
P1        40    35.63       5.2
P1        20    35.51       5.2
P21       20    35.59       5.6
P1        60    35.53       6.6
P21       60    35.51       6.7
P1        20    36.47       8.3

The lowest of them:
P1; a 7.192, b 7.209, c 8.336, α 91.7, β 103.0, γ 119.6
Ga 0.502 0.459 0.641
Ga 0.451 0.498 0.350
Ag 0.839 0.060 0.638
Ag 0.183 0.894 0.351
I 0.461 0.077 0.683
I 0.870 0.761 0.842
I 0.207 0.469 0.765
I 0.082 0.487 0.219
I 0.430 0.197 0.158
I 0.766 0.878 0.308
Ga has 3 I at 2.58–2.66 Å; Ag has 4 I at 2.77–2.89 Å.

The lowest states of the two searches for GaAgI4, in the potential:
group  atoms  Å³/atom  meV/atom
Pmn21     12    37.03       0.0
I-4        6    37.61       1.8
I-4        6    37.62       1.8
I-42m      6    36.95       2.0
I-42m      6    36.95       2.0
P1        18    37.41       2.6
Pc        12    37.37       3.0
Pbcn      24    37.03       4.3
Pbcn      24    37.03       4.3
I-4       24    37.04       4.3
P21/c     24    36.92       4.9
P21/c     24    36.90       4.9

The lowest of them:
Pmn21; a 8.501, b 7.421, c 7.043, α 90.0, β 90.0, γ 90.0
Ga 2a 0.000 0.331 0.085
Ag 2a 0.000 0.646 0.591
I 2a 0.000 0.662 0.989
I 2a 0.500 0.706 0.945
I 4b 0.264 0.837 0.446
Ga has 4 I at 2.55–2.56 Å; Ag has 4 I at 2.81–2.84 Å.

The lowest states of the two searches for Na3LiCu3Ag3I10, in the potential:
group  atoms  Å³/atom  meV/atom
P1        40    30.85       0.0
P1        40    30.94       0.2
P1        40    30.97       0.8
P1        20    30.95       0.8
P1        20    31.11       1.6
P1        40    30.76       1.9
P1        20    30.07       2.0
P1        20    29.34       2.4
P1        20    29.78       3.2
Pm        20    28.97       3.4
P1        20    29.23       3.8
P1        20    29.72       3.8

The lowest of them:
P1; a 7.593, b 8.668, c 19.593, α 93.2, β 91.1, γ 106.4
Na 0.517 0.683 0.690
Na 0.552 0.969 0.929
Na 0.062 0.830 0.802
Na 0.516 0.180 0.691
Na 0.553 0.469 0.928
Na 0.065 0.333 0.800
Li 0.961 0.531 0.612
Li 0.967 0.037 0.615
Cu 0.392 0.711 0.312
Cu 0.932 0.845 0.223
Cu 0.857 0.612 0.409
Cu 0.476 0.469 0.129
Cu 0.396 0.222 0.310
Cu 0.936 0.356 0.223
Ag 0.475 0.967 0.129
Ag 0.009 0.591 0.028
Ag 0.375 0.957 0.503
Ag 0.016 0.100 0.028
Ag 0.376 0.467 0.504
Ag 0.854 0.110 0.411
I 0.832 0.566 0.153
I 0.390 0.674 0.049
I 0.748 0.813 0.335
I 0.287 0.931 0.250
I 0.734 0.657 0.531
I 0.217 0.668 0.426
I 0.798 0.505 0.735
I 0.223 0.856 0.633
I 0.889 0.805 0.946
I 0.356 0.660 0.835
I 0.855 0.072 0.156
I 0.397 0.202 0.049
I 0.751 0.337 0.335
I 0.294 0.435 0.241
I 0.725 0.160 0.542
I 0.239 0.175 0.428
I 0.800 0.005 0.737
I 0.227 0.359 0.634
I 0.886 0.302 0.943
I 0.354 0.158 0.835
Na has 6 I at 3.08–3.57 Å; Li has 4 I at 2.73–2.96 Å; Cu has 4 I at 2.60–2.65 Å; Ag has 4 I at 2.78–2.90 Å.
